# A search for the voltage window for S1: Zr2Si3Se9O

Its self-consistent runs, the preliminary ones and those for corrections included. Energies and band edges depend on the cutoff and k-points, and different programs and functionals share no zero
| Program | Functional | Cutoff (eV) | Cell | Å³/atom | k-points | Energy (eV) | Pressure (GPa) | Largest force (eV/Å) |
| --- | --- | --- | --- | --- | --- | --- | --- | --- |
| VASP | r2scan+rvv10 (spin) | 500 | Si3O6 | 12.652 | 13 | −88.07432 |  | 0.0494 |
| VASP | r2scan+rvv10 | 600 | Si3O6 | 12.206 | 7 | −88.09408 | −0.076 | 0.0245 |
| VASP | r2scan+rvv10 | 600 | Si3O6 | 12.206 | 27 | −88.09413 | −0.070 | 0.0245 |
| VASP | r2scan+rvv10 (spin) | 500 | Si4Se8 | 28.550 | 8 | −154.07810 |  | 0.0555 |
| VASP | r2scan+rvv10 | 600 | Si4Se8 | 26.765 | 6 | −154.13678 | 0.025 | 0.0063 |
| VASP | r2scan+rvv10 | 600 | Si4Se8 | 26.777 | 6 | −154.13683 | −0.001 | 0.0020 |
| VASP | r2scan+rvv10 | 600 | Si4Se8 | 26.777 | 24 | −154.15526 | 0.006 | 0.0141 |
| VASP | r2scan+rvv10 (spin) | 500 | Zr1Se2 | 26.836 | 12 | −57.31565 |  | 0.0464 |
| VASP | r2scan+rvv10 | 600 | Zr1Se2 | 25.829 | 12 | −57.34751 | −0.023 | 0.0011 |
| VASP | r2scan+rvv10 | 600 | Zr1Se2 | 25.829 | 38 | −57.38262 | −0.198 | 0.0181 |
| VASP | r2scan+rvv10 (spin) | 500 | Si2Se4 | 31.674 | 8 | −76.92326 |  | 0.0597 |
| VASP | r2scan+rvv10 | 600 | Si2Se4 | 28.003 | 8 | −76.99636 | 0.027 | 0.0018 |
| VASP | r2scan+rvv10 | 600 | Si2Se4 | 28.027 | 8 | −76.99661 | 0.007 | 0.0023 |
| VASP | r2scan+rvv10 | 600 | Si2Se4 | 28.027 | 27 | −76.99295 | 0.039 | 0.0080 |
| VASP | r2scan+rvv10 (spin) | 500 | Li6Si6Se12 | 22.720 | 7 | −267.09095 |  | 0.0723 |
| VASP | r2scan+rvv10 | 600 | Li6Si6Se12 | 22.090 | 6 | −267.15551 | 0.006 | 0.0175 |
| VASP | r2scan+rvv10 | 600 | Li6Si6Se12 | 22.090 | 26 | −267.16372 | 0.026 | 0.0236 |
| VASP | r2scan+rvv10 (spin) | 500 | Li4Zr2Se6 | 20.681 | 10 | −168.36687 |  | 0.0771 |
| VASP | r2scan+rvv10 | 600 | Li4Zr2Se6 | 20.453 | 8 | −168.41491 | 0.021 | 0.0102 |
| VASP | r2scan+rvv10 | 600 | Li4Zr2Se6 | 20.453 | 30 | −168.44447 | 0.001 | 0.0208 |
